# A search for the first decomposition for S12: Sr4Cu8Si5Se3O24

Its self-consistent runs, the preliminary ones and those for corrections included. Energies and band edges depend on the cutoff and k-points, and different programs and functionals share no zero
| Program | Functional | Cutoff (eV) | Cell | Å³/atom | k-points | Energy (eV) | Pressure (GPa) | Largest force (eV/Å) |
| --- | --- | --- | --- | --- | --- | --- | --- | --- |
| VASP | r2scan+rvv10 (spin) | 500 | Cu2O2 | 10.677 | 42 | −35.73753 |  | 0.0055 |
| VASP | r2scan+rvv10 (spin) | 600 | Cu2O2 | 10.638 | 57 | −35.72753 | −0.049 | 0.0028 |
| VASP | r2scan+rvv10 | 500 | Cu2O2 | 10.638 | 86 | −35.61277 |  | 0.0047 |
| VASP | r2scan+rvv10 (spin) | 500 | Cu2O2 | 10.638 | 86 | −35.73979 |  | 0.0046 |
| VASP | r2scan+rvv10 (spin) | 500 | Cu2O2 | 10.638 | 86 | −35.78829 |  | 0.0045 |
| VASP | r2scan+rvv10 (spin) | 500 | Cu4O4 | 10.638 | 48 | −71.57899 |  | 0.0021 |
| VASP | r2scan+rvv10 (spin) | 500 | Cu4O4 | 10.638 | 48 | −71.57279 |  | 0.0023 |
| VASP | r2scan+rvv10 (spin) | 500 | Cu4O4 | 10.638 | 50 | −71.60525 |  | 0.1669 |
| VASP | r2scan+rvv10 (spin) | 500 | Cu2O2 | 10.638 | 95 | −35.73916 |  | 0.0037 |
| VASP | r2scan+rvv10 (spin) | 500 | Cu8O8 | 10.638 | 24 | −143.19534 |  | 0.0030 |
| VASP | r2scan+rvv10 (spin) | 500 | Cu4O4 | 10.638 | 44 | −71.63954 |  | 0.0031 |
| VASP | r2scan+rvv10 (spin) | 500 | Cu2O2 | 10.638 | 88 | −35.73871 |  | 0.0046 |
| VASP | r2scan+rvv10 (spin) | 600 | Cu4O4 | 10.655 | 21 | −71.61344 | 0.154 | 0.0060 |
| VASP | r2scan+rvv10 | 600 | Cu2O2 | 10.624 | 57 | −35.60777 | −0.078 | 0.0116 |
| VASP | r2scan+rvv10 (spin) | 600 | Cu4O4 | 10.655 | 58 | −71.61342 | −0.013 | 0.0072 |
| VASP | r2scan+rvv10 | 600 | Cu2O2 | 10.624 | 728 | −35.60752 | −0.036 | 0.0120 |
| VASP | r2scan+rvv10 (spin) | 500 | Cu6Se4 | 17.336 | 8 | −121.78538 |  | 0.0428 |
| VASP | r2scan+rvv10 (spin) | 600 | Cu6Se4 | 17.065 | 12 | −121.77537 | 0.051 | 0.0055 |
| VASP | r2scan+rvv10 | 500 | Cu6Se4 | 17.065 | 26 | −121.79115 |  | 0.0293 |
| VASP | r2scan+rvv10 (spin) | 500 | Cu6Se4 | 17.065 | 26 | −121.79847 |  | 0.0218 |
| VASP | r2scan+rvv10 (spin) | 600 | Cu6Se4 | 17.065 | 42 | −121.77270 | −0.048 | 0.0100 |
| VASP | r2scan+rvv10 (spin) | 500 | Si3O6 | 12.652 | 13 | −88.07432 |  | 0.0494 |
| VASP | r2scan+rvv10 | 600 | Si3O6 | 12.206 | 7 | −88.09408 | −0.076 | 0.0245 |
| VASP | r2scan+rvv10 | 600 | Si3O6 | 12.206 | 27 | −88.09413 | −0.072 | 0.0242 |
| VASP | r2scan+rvv10 (spin) | 500 | Sr2Se2O6 | 15.346 | 14 | −123.10687 |  | 0.1273 |
| VASP | r2scan+rvv10 | 600 | Sr2Se2O6 | 15.009 | 11 | −123.12702 | −0.009 | 0.0089 |
| VASP | r2scan+rvv10 | 600 | Sr2Se2O6 | 15.009 | 48 | −123.12686 | −0.021 | 0.0090 |
| VASP | r2scan+rvv10 (spin) | 500 | Sr6Si6O18 | 14.964 | 6 | −372.47990 |  | 0.1461 |
| VASP | r2scan+rvv10 | 600 | Sr6Si6O18 | 14.727 | 6 | −372.52200 | −0.017 | 0.0050 |
| VASP | r2scan+rvv10 | 600 | Sr6Si6O18 | 14.727 | 20 | −372.52221 | −0.023 | 0.0053 |
| VASP | r2scan+rvv10 (spin) | 500 | Se8O18 | 13.117 | 6 | −231.99294 |  | 0.2208 |
| VASP | r2scan+rvv10 | 600 | Se8O18 | 12.328 | 6 | −232.18132 | −0.004 | 0.0160 |
| VASP | r2scan+rvv10 | 600 | Se8O18 | 12.328 | 15 | −232.18099 | −0.011 | 0.0160 |
| VASP | r2scan+rvv10 (spin) | 500 | Se8O16 | 15.414 | 7 | −223.52324 |  | 0.1769 |
| VASP | r2scan+rvv10 | 600 | Se8O16 | 14.462 | 5 | −223.63395 | 0.028 | 0.0123 |
| VASP | r2scan+rvv10 | 600 | Se8O16 | 14.462 | 12 | −223.63981 | 0.015 | 0.0177 |
| VASP | r2scan+rvv10 (spin) | 500 | Se8O16 | 15.807 | 9 | −223.33287 |  | 0.3603 |
| VASP | r2scan+rvv10 | 600 | Se8O16 | 14.481 | 6 | −223.62556 | −0.017 | 0.0227 |
| VASP | r2scan+rvv10 | 600 | Se8O16 | 14.481 | 16 | −223.63951 | −0.025 | 0.0261 |
| VASP | r2scan+rvv10 (spin) | 500 | Se4O8 | 15.164 | 10 | −111.67901 |  | 0.2497 |
| VASP | r2scan+rvv10 | 600 | Se4O8 | 13.922 | 8 | −111.76552 | −0.002 | 0.0062 |
| VASP | r2scan+rvv10 | 600 | Se4O8 | 13.926 | 10 | −111.76544 | 0.024 | 0.0018 |
| VASP | r2scan+rvv10 | 600 | Se4O8 | 13.926 | 30 | −111.77027 | −0.013 | 0.0024 |
| VASP | r2scan+rvv10 (spin) | 500 | Cu2O2 | 10.639 | 27 | −35.74220 |  | 0.0000 |
| VASP | r2scan+rvv10 (spin) | 600 | Cu2O2 | 10.641 | 42 | −35.72756 | 0.002 | 0.0000 |
| VASP | r2scan+rvv10 | 500 | Cu2O2 | 10.641 | 62 | −35.61375 |  | 0.0000 |
| VASP | r2scan+rvv10 (spin) | 500 | Cu2O2 | 10.641 | 62 | −35.74087 |  | 0.0000 |
| VASP | r2scan+rvv10 (spin) | 500 | Cu2O2 | 10.641 | 62 | −35.78934 |  | 0.0000 |
| VASP | r2scan+rvv10 (spin) | 500 | Cu4O4 | 10.641 | 36 | −71.57478 |  | 0.0000 |
| VASP | r2scan+rvv10 (spin) | 500 | Cu4O4 | 10.641 | 48 | −71.60812 |  | 0.1668 |
| VASP | r2scan+rvv10 (spin) | 500 | Cu2O2 | 10.641 | 80 | −35.74063 |  | 0.0000 |
| VASP | r2scan+rvv10 (spin) | 500 | Cu4O4 | 10.641 | 32 | −71.64009 |  | 0.0002 |
| VASP | r2scan+rvv10 (spin) | 500 | Cu2O2 | 10.641 | 64 | −35.73967 |  | 0.0000 |
| VASP | r2scan+rvv10 (spin) | 500 | Cu8O8 | 10.641 | 18 | −143.19284 |  | 0.0000 |
| VASP | r2scan+rvv10 (spin) | 600 | Cu4O4 | 10.657 | 17 | −71.61222 | −0.003 | 0.0031 |
| VASP | r2scan+rvv10 | 600 | Cu2O2 | 10.621 | 42 | −35.60783 | −0.052 | 0.0000 |
| VASP | r2scan+rvv10 | 600 | Cu2O2 | 10.621 | 392 | −35.60747 | 0.016 | 0.0000 |
| VASP | r2scan+rvv10 (spin) | 500 | Sr4Si16Cu4O40 | 13.406 | 4 | −671.74578 |  | 0.0609 |
| VASP | r2scan+rvv10 (spin) | 600 | Sr4Si16Cu4O40 | 13.184 | 3 | −671.78348 | 0.113 | 0.0211 |
| VASP | r2scan+rvv10 | 500 | Sr4Si16Cu4O40 | 13.184 | 4 | −669.52498 |  | 0.0707 |
| VASP | r2scan+rvv10 (spin) | 500 | Sr4Si16Cu4O40 | 13.184 | 4 | −671.82246 |  | 0.0188 |
| VASP | r2scan+rvv10 (spin) | 500 | Sr4Si16Cu4O40 | 13.184 | 4 | −671.82231 |  | 0.0182 |
| VASP | r2scan+rvv10 (spin) | 500 | Sr4Si16Cu4O40 | 13.184 | 4 | −671.82249 |  | 0.0182 |
| VASP | r2scan+rvv10 (spin) | 600 | Sr4Si16Cu4O40 | 13.184 | 9 | −671.78486 | 0.114 | 0.0209 |
